# A swap for S69: Be2VBr8

Its self-consistent runs, the preliminary ones and those for corrections included. Energies and band edges depend on the cutoff and k-points, and different programs and functionals share no zero
| Program | Functional | Cutoff (eV) | Cell | Å³/atom | k-points | Energy (eV) | Pressure (GPa) | Largest force (eV/Å) |
| --- | --- | --- | --- | --- | --- | --- | --- | --- |
| Our DFT code | r2scan+rvv10 (spin) | 500 | Be2V1Br8 | 29.475 | 12 | −25446.14528 | −0.139 | 0.0247 |
| Our DFT code | r2scan+rvv10 (spin) | 500 | Be2V1Br8 | 29.202 | 21 | −25446.14638 | −0.001 | 0.0005 |
| Our DFT code | r2scan+rvv10 (spin) | 500 | Be2V1Br8 | 29.202 | 60 | −25446.14638 | −0.001 | 0.0006 |
| Our DFT code | r2scan+rvv10 (spin) | 500 | Be2V1Br8 | 29.202 | 41 | −25446.14637 | −0.001 | 0.0005 |
| Our DFT code | r2scan+rvv10 (spin) | 500 | V6Be12Br48 | 29.202 | 5 | −152675.81249 | 0.108 | 0.0171 |
| Our DFT code | r2scan+rvv10 (spin) | 500 | V6Be12Br48 | 29.202 | 5 | −152675.80408 | 0.109 | 0.0178 |
| Our DFT code | r2scan+rvv10 (spin) | 500 | V6Be12Br48 | 29.202 | 5 | −152675.81250 | 0.108 | 0.0171 |
| Our DFT code | r2scan+rvv10 (spin) | 500 | Be12V6Br48 | 29.202 | 5 | −152675.19090 | 0.084 | 0.0145 |
| Our DFT code | r2scan+rvv10 (spin) | 500 | Be12V6Br48 | 29.202 | 5 | −152675.16803 | 0.086 | 0.0628 |
| Our DFT code | r2scan+rvv10 (spin) | 500 | Be12V6Br48 | 29.202 | 5 | −152675.09707 | 0.091 | 0.0130 |
| Our DFT code | r2scan+rvv10 (spin) | 500 | Be12V6Br48 | 29.202 | 5 | −152675.08825 | 0.092 | 0.0217 |
| Our DFT code | r2scan+rvv10 (spin) | 500 | Be12V6Br48 | 29.202 | 5 | −152675.09707 | 0.091 | 0.0131 |
| Our DFT code | r2scan+rvv10 (spin) | 500 | Be2V1Br8 | 29.202 | 74 | −25446.14638 | −0.001 | 0.0006 |
| Our DFT code | r2scan+rvv10 (spin) | 500 | Be2V1Br8 | 29.202 | 41 | −25446.14637 |  |  |
| Our DFT code | r2scan+rvv10 (spin) | 500 | Be2V1Br8 | 29.202 | 20 | −25446.14634 | −0.001 | 0.0005 |
| Our DFT code | r2scan+rvv10 (spin) | 500 | V6Be12Br48 | 29.202 | 13 | −152675.81285 | 0.108 | 0.0170 |
| Our DFT code | r2scan+rvv10 (spin) | 500 | Be12V6Br48 | 29.202 | 5 | −152676.88477 | 0.001 | 0.0199 |
| Our DFT code | r2scan+rvv10 (spin) | 500 | Be12V6Br48 | 29.202 | 13 | −152676.84071 | 0.003 | 0.1205 |
